# Phonons of CoCl2 in DFT: Sr6Eu3Mn2CoCl24

Calculated with VASP (r²SCAN+rVV10) and phonopy.

## The displacements

| Run | Atom | Displacement (Å) | Energy above the undisplaced cell (meV) | Restoring force over displacement (eV/Å²) | Electronic steps |
| --- | --- | --- | --- | --- | --- |
| 1 | Cl 1 | 0.0136 0.0000 0.0147 | 1.15 | 5.595 | 34 |
| 2 | Co 37 | 0.0136 0.0000 0.0147 | 1.57 | 7.325 | 28 |
| 3 | Cl 1 | −0.0136 0.0000 −0.0147 | 0.94 | 5.343 | 35 |
| 4 | Co 37 | −0.0136 0.0000 −0.0147 | 1.56 | 7.294 | 32 |

## The run that the report quotes

```
DAV:  22    -0.514843078593E+03   -0.31684E-03   -0.73075E-04 22360   0.558E-01    0.862E-02
DAV:  23    -0.514843382879E+03   -0.30429E-03   -0.51917E-04 22064   0.476E-01    0.714E-02
DAV:  24    -0.514843642095E+03   -0.25922E-03   -0.63233E-04 21696   0.552E-01    0.634E-02
DAV:  25    -0.514843821510E+03   -0.17942E-03   -0.69082E-04 22088   0.439E-01    0.547E-02
DAV:  26    -0.514843866378E+03   -0.44868E-04   -0.21763E-04 19536   0.201E-01    0.501E-02
DAV:  27    -0.514843870414E+03   -0.40354E-05   -0.40101E-05 16352   0.875E-02    0.461E-02
DAV:  28    -0.514843871331E+03   -0.91708E-06   -0.93620E-06 12008   0.849E-02
   1 F= -.51484387E+03 E0= -.51484387E+03  d E =-.293640E-21  mag=    54.0001
```

```
  FREE ENERGIE OF THE ION-ELECTRON SYSTEM (eV)
  ---------------------------------------------------
  free  energy   TOTEN  =      -514.84387133 eV

  energy  without entropy=     -514.84387133  energy(sigma->0) =     -514.84387133
 POSITION                                       TOTAL-FORCE (eV/Angst)
 -----------------------------------------------------------------------------------
     -0.00000      2.03732      1.52648         0.009513     -0.011764      0.008485
      3.52874      2.03732      1.52648        -0.002224     -0.002434     -0.005777
      7.05748      2.03732      1.52648        -0.000211     -0.001681     -0.006665
     -1.76437      5.09330      1.52648         0.001729      0.001379     -0.008765
      1.76437      5.09330      1.52648        -0.001430     -0.000222     -0.004981
      5.29311      5.09330      1.52648        -0.000649      0.000179     -0.007774
     -3.52874      8.14928      1.52648         0.008623      0.003046     -0.008869
     -0.00000      8.14928      1.52648        -0.000644      0.000464     -0.005079
      3.52874      8.14928      1.52648         0.024335      0.010540      0.024260
     -0.00000      2.03732      7.22463         0.001846     -0.000244     -0.006580
      3.52874      2.03732      7.22463        -0.000998     -0.002283     -0.005926
      7.05748      2.03732      7.22463        -0.000594     -0.000305     -0.005336
     -1.76437      5.09330      7.22463        -0.000303      0.000365     -0.005265
      1.76437      5.09330      7.22463        -0.000510      0.000223     -0.006464
      5.29311      5.09330      7.22463         0.001000     -0.000019     -0.005236
     -3.52874      8.14928      7.22463         0.001255      0.001170     -0.005599
     -0.00000      8.14928      7.22463        -0.001211      0.001605     -0.004874
      3.52874      8.14928      7.22463        -0.000100     -0.000718     -0.006263
      1.76437      1.01866      4.17167         0.030177      0.013072      0.042218
      5.29311      1.01866      4.17167        -0.001835     -0.002120      0.009534
      8.82185      1.01866      4.17167         0.009230     -0.002362      0.008211
      0.00000      4.07464      4.17167         0.002698      0.000544      0.010341
      3.52874      4.07464      4.17167        -0.003180     -0.001720      0.011184
      7.05748      4.07464      4.17167         0.000419     -0.000634      0.012208
     -1.76437      7.13062      4.17167         0.001172      0.003588      0.011076
      1.76437      7.13062      4.17167        -0.002444     -0.000737      0.009732
      5.29311      7.13062      4.17167         0.006294     -0.008939      0.026500
      1.76437      1.01866      9.86983         0.002193     -0.000508      0.004872
      5.29311      1.01866      9.86983        -0.001717     -0.000531      0.005936
      8.82185      1.01866      9.86983         0.000007     -0.000268      0.005878
      0.00000      4.07464      9.86983         0.000740      0.000369      0.006243
      3.52874      4.07464      9.86983        -0.000537     -0.001218      0.005721
      7.05748      4.07464      9.86983         0.000410     -0.000075      0.006610
     -1.76437      7.13062      9.86983        -0.000956      0.002356      0.005479
      1.76437      7.13062      9.86983        -0.000629      0.000153      0.006905
      5.29311      7.13062      9.86983         0.001482     -0.000170      0.005722
      0.01361      0.00000      2.86373        -0.108220      0.000411     -0.099417
      3.52874      0.00000      2.84908         0.012476     -0.005352     -0.007347
      7.05748      0.00000      2.84908         0.012803     -0.005288     -0.007189
     -1.76437      3.05598      2.84908         0.003446     -0.005549     -0.002741
      1.76437      3.05598      2.84908        -0.006498      0.010786     -0.012062
      5.29311      3.05598      2.84908         0.002825      0.000043     -0.000923
     -3.52874      6.11196      2.84908         0.003026     -0.005475     -0.002746
      0.00000      6.11196      2.84908         0.002415     -0.000197     -0.001089
      3.52874      6.11196      2.84908        -0.006230      0.010607     -0.011586
      0.00000      0.00000      8.54723        -0.000845     -0.000215      0.003217
      3.52874      0.00000      8.54723         0.000470     -0.000096      0.001903
      7.05748      0.00000      8.54723         0.000591      0.000007      0.001880
     -1.76437      3.05598      8.54723        -0.000328     -0.000206      0.001952
      1.76437      3.05598      8.54723        -0.000292      0.000605      0.002062
      5.29311      3.05598      8.54723         0.001025      0.000178      0.001282
     -3.52874      6.11196      8.54723        -0.000146     -0.000663      0.001746
      0.00000      6.11196      8.54723         0.000603     -0.000047      0.001570
      3.52874      6.11196      8.54723        -0.000076      0.000348      0.001829
 -----------------------------------------------------------------------------------
    total drift:                               -0.005404      0.000344     -0.037678
```

## Frequencies at the wave vectors that the supercell holds, in THz

(0.000, 0.000, 0.500): 0.54 0.54 1.63 4.86 4.86 6.50 6.73 6.73 8.16

(0.333, 0.000, 0.000): 2.19 2.79 4.17 4.98 5.85 6.80 6.81 7.38 8.36

(0.333, 0.000, 0.500): 2.23 2.86 4.08 5.06 6.06 6.74 6.77 7.58 8.11

(−0.333, −0.333, 0.000): 2.60 4.37 4.37 5.88 5.88 6.22 7.52 7.52 7.89

(0.333, 0.333, 0.500): 2.69 4.34 4.34 5.56 5.56 6.36 7.44 7.72 7.72

Further known sources of error: the electrons' incomplete convergence; the phonons' missing dipole–dipole term.
